# HSE06 under pressure for F1-1: Nb2V6SnO21

Its self-consistent runs, the preliminary ones and those for corrections included. Energies and band edges depend on the cutoff and k-points, and different programs and functionals share no zero. A gap that is reported also takes in k-points off these meshes
| Program | Functional | Cutoff (eV) | Cell | Å³/atom | k-points | Energy (eV) | Band edges on its mesh (eV) | Pressure (GPa) | Largest force (eV/Å) |
| --- | --- | --- | --- | --- | --- | --- | --- | --- | --- |
| Our DFT code | r2scan+rvv10 (spin) | 500 | Sn2Nb4V12O42 | 10.802 | 31 | −89228.37792 | 9.5349 10.1225 | 0.001 | 0.0014 |
| Our DFT code | r2scan+rvv10 (spin) | 500 | Sn2Nb4V12O42 | 10.911 | 31 | −89228.34424 | 9.3814 9.9814 | −1.166 | 0.0016 |
| Our DFT code | r2scan+rvv10 (spin) | 500 | Sn2Nb4V12O42 | 10.911 | 31 | −89228.32732 | 9.3557 9.9703 | −1.411 | 0.0020 |
| Our DFT code | r2scan+rvv10 (spin) | 500 | Sn2Nb4V12O42 | 10.911 | 31 | −89228.32403 | 9.3377 9.9637 | −1.504 | 0.0016 |
| Our DFT code | r2scan+rvv10 (spin) | 500 | Sn2Nb4V12O42 | 10.802 | 31 | −89228.34278 | 9.5302 10.1245 | 0.247 | 0.0018 |
| Our DFT code | r2scan+rvv10 (spin) | 500 | Sn2Nb4V12O42 | 10.802 | 31 | −89228.35296 | 9.5327 10.1173 | −0.051 | 0.0007 |
| Our DFT code | r2scan+rvv10 (spin) | 500 | Sn2Nb4V12O42 | 10.802 | 31 | −89228.35041 | 9.5216 10.1190 | −0.177 | 0.0019 |
| Our DFT code | r2scan+rvv10 (spin) | 500 | Sn2Nb4V12O42 | 10.589 | 31 | −89228.26883 | 9.8735 10.4121 | 2.714 | 0.0020 |
| Our DFT code | r2scan+rvv10 (spin) | 500 | Sn2Nb4V12O42 | 11.021 | 31 | −89228.27685 | 9.2006 9.8391 | −2.473 | 0.0011 |
| Our DFT code | r2scan+rvv10 (spin) | 500 | Sn2Nb4V12O42 | 10.589 | 31 | −89228.26936 | 9.8747 10.4124 | 2.717 | 0.0020 |
| Our DFT code | r2scan+rvv10 (spin) | 500 | Sn2Nb4V12O42 | 11.021 | 31 | −89228.27649 | 9.1993 9.8385 | −2.480 | 0.0019 |
| Our DFT code | hse06 (spin) | 500 | Sn2Nb4V12O42 | 10.802 | 6 | −89062.68263 | 8.2676 10.5598 |  |  |
| Our DFT code | r2scan+rvv10 (spin) | 500 | Sn2Nb4V12O42 | 10.589 | 31 | −89228.26936 | 9.8747 10.4124 |  |  |
| Our DFT code | r2scan+rvv10 (spin) | 500 | Sn2Nb4V12O42 | 10.802 | 31 | −89228.37792 | 9.5349 10.1225 |  |  |
| Our DFT code | r2scan+rvv10 (spin) | 500 | Sn2Nb4V12O42 | 11.021 | 31 | −89228.27649 | 9.1993 9.8385 |  |  |
| Our DFT code | hse06 (spin) | 500 | Sn2Nb4V12O42 | 10.589 | 6 | −89062.42823 | 8.6393 10.8571 |  |  |
| Our DFT code | hse06 (spin) | 500 | Sn2Nb4V12O42 | 10.802 | 6 | −89062.69476 | 8.2756 10.5646 |  |  |
| Our DFT code | hse06 (spin) | 500 | Sn2Nb4V12O42 | 11.021 | 6 | −89062.75051 | 7.9213 10.2813 |  |  |
